# Thermal expansion and heat capacity: ZnCr2CuI2Br8, polymorph F3

The nominal charges in ZnCr2CuI2Br8 are Zn +2, Cr +3, Cu +2, I -1 and Br -1.

Thermal expansion and heat capacity of polymorph F3, from harmonic phonons in the learned potential
Polymorph F3 is an ensemble of orderings. The values are for ordering F3-15 (P1, 42 atoms), ordering F3-262 (P1, 42 atoms), ordering F3-566 (P1, 42 atoms) and ordering F3-1 (P1, 42 atoms), which stand for 46%, 31%, 15% and 8% of its weight at 300 K, each for itself and for any uncalculated orderings that are assigned to it. Its values are their averages with those weights, scaled to add up to one, at every temperature, and a spread is their weighted standard deviation. Each is a periodic ordering, so disorder within a crystal isn't included.
| At 300 K | Value | Error bar | The bar covers | Spread among orderings |
| --- | --- | --- | --- | --- |
| Volume expansion, first order (10⁻⁶/K) | 72.5 | ±6.6 | supercell, mesh and strain; the two theories | 2.4 |
| Volume expansion, quasi-harmonic over volume (10⁻⁶/K) | 70.1 | ±6.7 | the two theories; the fit's range | 5.4 |
| Grüneisen parameter, αBV/Cv | 0.85 | ±0.08 | supercell, mesh and strain; the two theories | 0.02 |
| Cp (J/(K mol of atoms)) | 24.40 | ±0.09 | supercell, mesh and strain; the expansion's bar | 0.02 |
| Vibrational entropy (J/(K mol of atoms)) | 40.89 | ±0.01 | supercell, mesh and strain | 0.08 |
| Static bulk modulus (GPa) | 17.4 | ±0.1 | supercell, mesh and strain | 0.4 |
| Bulk modulus, quasi-harmonic over volume (GPa) | 15.4 | ±0.2 | the fit's range | 0.6 |
| Cp (J/(g K)) | 0.303 | ±0.001 | supercell, mesh and strain; the expansion's bar | 0.000 |
| Debye temperature of the hot limit, from the mean square frequency (K) | 280 | not calculated | nothing | 0 |

Linear expansion of ordering F3-15 at 300 K, to first order (10⁻⁶/K)
| Run | Along a | Along b | Along c | Least principal value | Middle | Greatest |
| --- | --- | --- | --- | --- | --- | --- |
| Main | 18.0 | 30.9 | 22.6 | 12.0 | 28.5 | 34.2 |
| Repeated with other settings | 17.8 | 30.7 | 22.8 | 11.9 | 28.6 | 33.9 |

Against temperature
| T (K) | Volume expansion, first order (10⁻⁶/K) | Volume expansion, quasi-harmonic over volume (10⁻⁶/K) | Cp, first order (J/(g K)) | Bulk modulus, quasi-harmonic over volume (GPa) |
| --- | --- | --- | --- | --- |
| 100 | 64.0 | 63.3 | 0.229 | 16.5 |
| 200 | 70.9 | 69.4 | 0.287 | 15.9 |
| 300 | 72.5 | 70.1 | 0.303 | 15.4 |
| 400 | 73.1 | 69.5 | 0.311 | 15.0 |
| 600 | 73.5 | none | 0.319 | none |

Sources of the error bar on the first-order volume expansion of ordering F3-15, added in quadrature
| Source | Arithmetic | Change (10⁻⁶/K) |
| --- | --- | --- |
| supercell, mesh and strain | 74.36 − 74.70 | −0.34 |
| the two theories | 65.01 − 74.70 | −9.69 |

Limits and warnings
Each error bar is the weighted mean of the orderings' own.
No bar covers anharmonicity beyond the quasi-harmonic level or the functional's error.
The potential has no spins, so magnetic order, its heat capacity and its coupling to the lattice are left out.
In ordering F3-15 58% of the rms force at 600 K isn't harmonic, so its values at that temperature and above are rough.
For Zn in ordering F3-15 46% of the rms force isn't harmonic at 300 K, so that element's motion is rough from there.
In ordering F3-262 48% of the rms force at 600 K isn't harmonic, so its values at that temperature and above are rough.
For Zn in ordering F3-262 58% of the rms force isn't harmonic at 300 K, so that element's motion is rough from there.
In ordering F3-566 55% of the rms force at 600 K isn't harmonic, so its values at that temperature and above are rough.
For Zn in ordering F3-566 59% of the rms force isn't harmonic at 300 K, so that element's motion is rough from there.
In ordering F3-1 50% of the rms force at 600 K isn't harmonic, so its values at that temperature and above are rough.
For Zn in ordering F3-1 61% of the rms force isn't harmonic at 300 K, so that element's motion is rough from there.
No separate long-range electric term is added to the phonons, so the splitting of longitudinal from transverse optical modes is missing at Γ and rough near it.
Values above room temperature assume that the phase survives.

Wall time and hardware
The relaxation and the phonons at rest, under strain and at each volume, with their tests, in the learned potential, for ordering F3-15 (42 atoms in the cell): 65 s on one H100 and 20 CPU cores, both shared with up to five other calculations.
The relaxation and the phonons at rest, under strain and at each volume, with their tests, in the learned potential, for ordering F3-262 (42 atoms in the cell): 118 s on one H100 and 20 CPU cores, both shared with up to five other calculations.
The relaxation and the phonons at rest, under strain and at each volume, with their tests, in the learned potential, for ordering F3-566 (42 atoms in the cell): 63 s on one H100 and 20 CPU cores, both shared with up to five other calculations.
The relaxation and the phonons at rest, under strain and at each volume, with their tests, in the learned potential, for ordering F3-1 (42 atoms in the cell): 166 s on one H100 and 20 CPU cores, both shared with up to five other calculations.
